# Phonons of SnB2O3F2 in DFT: Sn2B2OF8

Calculated with VASP (r²SCAN+rVV10) and phonopy.

## The displacements

| Run | Atom | Displacement (Å) | Energy above the undisplaced cell (meV) | Restoring force over displacement (eV/Å²) | Electronic steps |
| --- | --- | --- | --- | --- | --- |
| 1 | B 1 | −0.0178 0.0000 0.0092 | 6.87 | 31.918 | 13 |
| 2 | O 25 | −0.0178 0.0000 0.0092 | 6.99 | 31.391 | 13 |
| 3 | O 25 | −0.0089 −0.0154 −0.0092 | 2.62 | 11.128 | 11 |
| 4 | F 61 | −0.0178 0.0000 0.0092 | 2.60 | 10.788 | 11 |
| 5 | Sn 85 | −0.0178 0.0000 0.0092 | 1.96 | 7.082 | 13 |
| 6 | B 1 | 0.0178 0.0000 −0.0092 | 6.57 | 29.743 | 11 |
| 7 | O 25 | 0.0178 0.0000 −0.0092 | 7.12 | 33.711 | 11 |
| 8 | O 25 | 0.0089 0.0154 0.0092 | 2.38 | 11.081 | 14 |
| 9 | F 61 | 0.0178 0.0000 −0.0092 | 2.75 | 10.425 | 13 |
| 10 | Sn 85 | 0.0178 0.0000 −0.0092 | 1.76 | 7.347 | 13 |

## The run that the report quotes

```
DAV:   5    -0.987352601790E+03    0.10324E-01   -0.42823E-02  1568   0.133E+00    0.272E-01
DAV:   6    -0.987352685699E+03   -0.83909E-04   -0.12367E-02  1504   0.592E-01    0.794E-02
DAV:   7    -0.987352691011E+03   -0.53115E-05   -0.10645E-03  1512   0.321E-01    0.500E-02
DAV:   8    -0.987352385764E+03    0.30525E-03   -0.56177E-04  1432   0.117E-01    0.233E-02
DAV:   9    -0.987352307163E+03    0.78600E-04   -0.76069E-05  1144   0.537E-02    0.125E-02
DAV:  10    -0.987352271801E+03    0.35362E-04   -0.10081E-05   744   0.302E-02    0.392E-03
DAV:  11    -0.987352273119E+03   -0.13185E-05   -0.33201E-06   592   0.280E-02
   1 F= -.98735227E+03 E0= -.98735227E+03  d E =-.847959E-29
```

```
  FREE ENERGIE OF THE ION-ELECTRON SYSTEM (eV)
  ---------------------------------------------------
  free  energy   TOTEN  =      -987.35227312 eV

  energy  without entropy=     -987.35227312  energy(sigma->0) =     -987.35227312
 POSITION                                       TOTAL-FORCE (eV/Angst)
 -----------------------------------------------------------------------------------
     -4.49810     -5.19396     -3.16368         0.134487     -0.027362     -0.041033
    -13.49431      2.59698     -3.16368        -0.028004     -0.004470      0.014172
     -8.99621      2.59698     -3.16368        -0.001147      0.000868      0.006315
     -4.49810      2.59698     -3.16368         0.000804     -0.000880     -0.002824
     -6.74716     -1.29849     -3.16368         0.002033      0.001818      0.001942
    -11.24526     -1.29849      1.50053         0.003077     -0.000351     -0.000513
     -6.74716     -1.29849      1.50053        -0.000865      0.000923      0.003748
     -6.74716      6.49245     -3.16368        -0.004976     -0.008964     -0.005389
     -8.99621      2.59698      1.50053         0.001283      0.000370      0.001530
     -8.99621     -5.19396     -3.16368        -0.006914     -0.000818      0.000410
    -15.74336     -1.29849     -3.16368         0.016895      0.026384      0.004509
    -11.24526     -1.29849     -3.16368        -0.005180     -0.001131      0.008101
    -15.74335      1.29849     -3.16368         0.200028     -0.009428     -0.091245
    -11.24525      1.29849     -3.16368        -0.008736      0.002307      0.007159
     -6.74715      1.29849     -3.16368         0.001980      0.001432     -0.001103
    -11.24525      1.29849      1.50053         0.000369     -0.001284     -0.001021
     -4.49810     -2.59698     -3.16368        -0.000439      0.005379     -0.001662
     -8.99620     -2.59698      1.50053         0.000169     -0.004784      0.003894
     -8.99620      5.19396     -3.16368        -0.001361      0.000758      0.001110
     -4.49810      5.19396     -3.16368         0.001916     -0.001685     -0.003123
     -6.74715      1.29849      1.50053        -0.000951     -0.000503      0.004065
     -6.74715     -6.49245     -3.16368        -0.018690     -0.017408     -0.009813
    -13.49430     -2.59698     -3.16368        -0.002013      0.001812      0.001972
     -8.99620     -2.59698     -3.16368        -0.003462      0.000588      0.007227
     -8.09538      1.52952     -7.35024        -0.639515      0.123312      0.217860
    -12.61124      1.52952     -2.67683         0.017113      0.004622     -0.004458
     -8.11314      1.52952     -2.67683         0.004347      0.008165     -0.004759
     -3.61503      1.52952     -2.67683         0.004270      0.008826     -0.001485
     -5.86409     -2.36595     -2.67683         0.002745      0.007238     -0.002738
    -10.36219     -2.36595      1.98738         0.003768      0.010391     -0.003115
    -10.36219      5.42499     -2.67683         0.006570      0.008347     -0.004565
     -5.86409      5.42499     -2.67683         0.004956      0.012374     -0.000724
     -8.11314      1.52952      1.98738         0.004424      0.008620     -0.004170
     -8.11314     -6.26142     -2.67683         0.016166      0.013009     -0.006276
    -14.86029     -2.36595     -2.67683         0.003852     -0.000731     -0.000433
    -10.36219     -2.36595     -2.67683         0.009718      0.009800     -0.007429
    -15.26044      0.00000     -2.67683         0.047653     -0.064570      0.007878
    -10.76234     -0.00000     -2.67683        -0.006286     -0.001233     -0.006001
     -6.26424     -0.00000     -2.67683        -0.010623     -0.001781     -0.002739
    -10.76234     -0.00000      1.98738        -0.011850      0.000849     -0.003903
     -4.01519     -3.89547     -2.67683        -0.022675     -0.022258      0.004422
    -13.01139      3.89547     -2.67683        -0.002101      0.009295     -0.002611
     -8.51329      3.89547     -2.67683        -0.009117     -0.000975     -0.003456
     -4.01519      3.89547     -2.67683        -0.010166      0.001084     -0.001466
     -6.26424      0.00000      1.98738        -0.008966     -0.000384     -0.004741
    -10.76234      0.00000     -7.34104        -0.002553      0.009243     -0.001219
    -13.01139     -3.89547     -2.67683        -0.010632     -0.001337     -0.003981
     -8.51329     -3.89547     -2.67683        -0.006036      0.000162     -0.003860
     -5.86409     -5.42499     -2.67683         0.109359     -0.053701      0.002248
    -14.86029      2.36595     -2.67683         0.110307      0.034732     -0.002255
    -10.36219      2.36595     -2.67683         0.008580     -0.008642     -0.005799
     -5.86409      2.36595     -2.67683         0.003672     -0.008338     -0.001809
     -8.11314     -1.52952     -2.67683         0.004946     -0.009335     -0.005999
     -3.61503     -1.52952     -2.67683         0.001783     -0.011373     -0.002609
     -8.11314     -1.52952      1.98738         0.005859     -0.006888     -0.003644
     -8.11314      6.26142     -2.67683         0.009656     -0.008373     -0.005392
    -10.36219      2.36595      1.98738         0.003820     -0.007528     -0.001698
    -10.36219     -5.42499     -2.67683         0.008667     -0.007626     -0.005698
     -8.11314     -1.52952     -7.34104        -0.008028     -0.010434      0.005808
    -12.61124     -1.52952     -2.67683         0.009420     -0.009793     -0.005684
     -4.49810     -5.19396     -4.58871        -0.019747      0.002650      0.013113
    -13.49431      2.59698     -4.58871         0.005364      0.001385      0.001039
     -8.99621      2.59698     -4.58871        -0.000114     -0.000945      0.001816
     -4.49810      2.59698     -4.58871        -0.000248      0.000702      0.010274
     -6.74716     -1.29849     -4.58871        -0.004543      0.001007      0.007023
    -11.24526     -1.29849      0.07550         0.000757     -0.000051      0.008658
     -6.74716     -1.29849      0.07550         0.000105     -0.001304      0.005152
     -6.74716      6.49245     -4.58871         0.000285      0.001844      0.010793
     -8.99621      2.59698      0.07550         0.000440     -0.000359      0.006771
     -8.99621     -5.19396     -4.58871         0.000681      0.000489      0.007984
    -15.74336     -1.29849     -4.58871        -0.002422     -0.003823      0.005185
    -11.24526     -1.29849     -4.58871         0.006151      0.002047      0.002079
    -15.74335      1.29849     -4.58871         0.059346     -0.010872     -0.086612
    -11.24525      1.29849     -4.58871         0.003433     -0.000988      0.003609
     -6.74715      1.29849     -4.58871        -0.001916     -0.000986      0.010468
    -11.24525      1.29849      0.07550         0.001078      0.000541      0.008800
     -4.49810     -2.59698     -4.58871        -0.000716     -0.001578      0.011057
     -8.99620     -2.59698      0.07550         0.001474      0.000448      0.005123
     -8.99620      5.19396     -4.58871        -0.001455     -0.000147      0.007420
     -4.49810      5.19396     -4.58871        -0.000411      0.000114      0.009695
     -6.74715      1.29849      0.07550         0.000137      0.000293      0.005951
     -6.74715     -6.49245     -4.58871         0.001205      0.002257      0.014682
    -13.49430     -2.59698     -4.58871         0.001034     -0.000204      0.006638
     -8.99620     -2.59698     -4.58871         0.000163      0.006402      0.002359
     -8.99620      0.00000     -5.90340         0.031636      0.004552     -0.036509
    -13.49431      0.00000     -1.23919        -0.012709      0.004510     -0.019271
     -8.99620     -0.00000     -1.23919        -0.001938      0.000816     -0.003734
     -4.49810      0.00000     -1.23919         0.000680     -0.000200     -0.008580
     -6.74715     -3.89547     -1.23919        -0.007716      0.011868      0.004998
     -6.74715      3.89547     -5.90340         0.013890     -0.012954     -0.018005
    -11.24526      3.89547     -1.23919        -0.003867      0.000164     -0.007336
     -6.74715      3.89547     -1.23919        -0.001933     -0.002667     -0.007307
     -8.99620     -0.00000      3.42502         0.007411      0.000643     -0.004828
    -13.49431     -0.00000     -5.90340        -0.011964      0.002018      0.003080
     -6.74715     -3.89547     -5.90340         0.003375      0.000954     -0.013802
    -11.24526     -3.89547     -1.23919        -0.000350     -0.006967      0.000289
 -----------------------------------------------------------------------------------
    total drift:                                0.001220     -0.005212      0.010065
```

## Frequencies at the wave vectors that the supercell holds, in THz

(−0.167, −0.167, −0.333): 2.33 2.56 3.29 5.16 5.37 6.10 6.32 7.21 9.61 10.78 11.94 12.18 16.37 16.42 20.27 20.68 22.21 25.12 26.57 28.01 28.79 30.32 31.42 32.79

(0.500, 0.000, 0.000): 2.59 2.87 3.49 4.10 5.44 5.97 7.31 8.04 9.96 10.63 12.26 13.25 16.66 17.65 18.65 19.61 21.19 25.34 26.50 27.62 28.81 30.60 31.10 33.90

(0.333, 0.333, −0.333): 3.04 3.04 3.09 4.98 4.98 6.54 7.76 8.39 8.39 12.01 12.01 12.86 15.00 19.00 19.00 19.17 22.98 22.98 26.44 28.32 28.32 31.94 32.10 32.10

Further known sources of error: the electrons' incomplete convergence.
